# A pull to the peak of the stress for S43: K2CrPdO5

Its self-consistent runs, the preliminary ones and those for corrections included. Energies and band edges depend on the cutoff and k-points, and different programs and functionals share no zero. A gap that is reported also takes in k-points off these meshes
| Program | Functional | Cutoff (eV) | Cell | Å³/atom | k-points | Energy (eV) | Band edges on its mesh (eV) | Pressure (GPa) | Largest force (eV/Å) |
| --- | --- | --- | --- | --- | --- | --- | --- | --- | --- |
| Our DFT code | r2scan+rvv10 | 500 | K8Pd4Cr4O20 | 15.039 | 10 | −65172.99744 | 6.8061 7.8437 | 0.006 | 0.0084 |
| Our DFT code | r2scan+rvv10 | 500 | K8Pd4Cr4O20 | 15.039 | 30 | −65172.99743 | 6.8170 7.8425 | 0.006 | 0.0084 |
| Our DFT code | r2scan+rvv10 | 500 | K8Pd4Cr4O20 | 15.105 | 14 | −65172.98962 | 6.7693 7.8160 | −0.016 | 0.0021 |
| Our DFT code | r2scan+rvv10 | 500 | K8Pd4Cr4O20 | 15.280 | 14 | −65172.97954 | 6.6423 7.6942 | −0.516 | 0.0008 |
| Our DFT code | r2scan+rvv10 | 500 | K8Pd4Cr4O20 | 15.228 | 14 | −65172.97523 | 6.6735 7.7188 | −0.531 | 0.0015 |
| Our DFT code | r2scan+rvv10 | 500 | K8Pd4Cr4O20 | 15.104 | 14 | −65172.98277 | 6.7701 7.8138 | −0.026 | 0.0008 |
| Our DFT code | r2scan+rvv10 | 500 | K8Pd4Cr4O20 | 15.141 | 14 | −65172.99042 | 6.7414 7.7887 | −0.142 | 0.0020 |
| Our DFT code | r2scan+rvv10 | 500 | K8Pd4Cr4O20 | 15.443 | 14 | −65172.88925 | 6.5363 7.5741 | −0.499 | 0.0004 |
| Our DFT code | r2scan+rvv10 | 500 | K8Pd4Cr4O20 | 15.446 | 14 | −65172.88934 | 6.5336 7.5715 | −0.516 | 0.0019 |
| Our DFT code | r2scan+rvv10 | 500 | K8Pd4Cr4O20 | 15.841 | 14 | −65172.69725 | 6.3801 7.2253 | −0.859 | 0.0019 |
| Our DFT code | r2scan+rvv10 | 500 | K8Pd4Cr4O20 | 15.841 | 21 | −65172.69736 | 6.3801 7.2082 | −0.859 | 0.0019 |
| Our DFT code | r2scan+rvv10 | 500 | K8Pd4Cr4O20 | 15.723 | 21 | −65172.71512 | 6.4690 7.2791 | −0.658 | 0.0019 |
| Our DFT code | r2scan+rvv10 | 500 | K8Pd4Cr4O20 | 15.630 | 21 | −65172.71870 | 6.5399 7.3371 | −0.478 | 0.0006 |
| Our DFT code | r2scan+rvv10 | 500 | K8Pd4Cr4O20 | 15.295 | 14 | −65172.95393 | 6.6336 7.6790 | −0.345 | 0.0017 |
| Our DFT code | r2scan+rvv10 | 500 | K8Pd4Cr4O20 | 15.293 | 14 | −65172.95395 | 6.6348 7.6803 | −0.338 | 0.0007 |
| Our DFT code | r2scan+rvv10 | 500 | K8Pd4Cr4O20 | 15.542 | 14 | −65172.75632 | 6.4924 7.4999 | −0.448 | 0.0011 |
| Our DFT code | r2scan+rvv10 | 500 | K8Pd4Cr4O20 | 15.646 | 14 | −65172.76416 | 6.4149 7.4310 | −0.726 | 0.0015 |
| Our DFT code | r2scan+rvv10 | 500 | K8Pd4Cr4O20 | 15.547 | 14 | −65172.83200 | 6.4718 7.5007 | −0.626 | 0.0017 |
| Our DFT code | r2scan+rvv10 | 500 | K8Pd4Cr4O20 | 15.744 | 14 | −65172.68732 | 6.3660 7.3615 | −0.818 | 0.0005 |
| Our DFT code | r2scan+rvv10 | 500 | K8Pd4Cr4O20 | 15.744 | 21 | −65172.68729 | 6.3660 7.3570 | −0.818 | 0.0005 |
